# A search under pressure: Cr2SnCl10

DFT here is VASP in r²SCAN+rVV10.

P1 at 1 GPa, as DFT relaxed it:
C2/m; a 5.888, b 17.650, c 5.650, α 90.0, β 90.3, γ 90.0
Cr 4g 0.500 0.701 0.000
Sn 2a 0.000 0.000 0.000
Cl 8j 0.335 0.607 0.238
Cl 4i 0.683 0.000 0.746
Cl 8j 0.174 0.707 0.765
Cr has 6 Cl at 2.33–2.35 Å; Sn has 6 Cl at 2.35–2.51 Å.

VASP's OSZICAR for P1 at 1 GPa, and the stress from its OUTCAR, to which the script adds a correction for the finite basis (the Pulay stress):
       N       E                     dE             d eps       ncg     rms          rms(c)
DAV:   1     0.130906250496E+04    0.13091E+04   -0.55197E+04 14650   0.547E+03
DAV:   2     0.572114405541E+02   -0.12519E+04   -0.11812E+04 14646   0.146E+03
DAV:   3    -0.152970554546E+03   -0.21018E+03   -0.20073E+03 14672   0.344E+02
DAV:   4    -0.173758083741E+03   -0.20788E+02   -0.20114E+02 14228   0.110E+02
DAV:   5    -0.175561475199E+03   -0.18034E+01   -0.17542E+01 13932   0.285E+01
DAV:   6    -0.175778752877E+03   -0.21728E+00   -0.21256E+00 13264   0.873E+00    0.351E+01
DAV:   7    -0.131379623473E+03    0.44399E+02   -0.50747E+01 13304   0.102E+02    0.172E+01
DAV:   8    -0.132642379275E+03   -0.12628E+01   -0.44521E+00 14088   0.276E+01    0.145E+01
DAV:   9    -0.132828639219E+03   -0.18626E+00   -0.14067E+00 13976   0.244E+01    0.782E+00
DAV:  10    -0.132883491519E+03   -0.54852E-01   -0.72396E-01 13960   0.110E+01    0.389E+00
DAV:  11    -0.132957641963E+03   -0.74150E-01   -0.10820E-01 14360   0.409E+00    0.209E+00
DAV:  12    -0.132955572316E+03    0.20696E-02   -0.27087E-02 14120   0.473E+00    0.868E-01
DAV:  13    -0.132951946116E+03    0.36262E-02   -0.14899E-02 13960   0.205E+00    0.491E-01
DAV:  14    -0.132951882125E+03    0.63991E-04   -0.39365E-03 13872   0.108E+00    0.205E-01
DAV:  15    -0.132951807382E+03    0.74743E-04   -0.64083E-04 13896   0.394E-01    0.140E-01
DAV:  16    -0.132951818068E+03   -0.10686E-04   -0.16272E-04 12160   0.938E-02    0.500E-02
DAV:  17    -0.132951818656E+03   -0.58816E-06   -0.26259E-05 10272   0.535E-02
   1 F= -.13295182E+03 E0= -.13295182E+03  d E =-.803241E-42  mag=     5.9998
  in kB       7.70365     7.73865     7.71755     0.00000     0.00000     0.00834
  external pressure =        7.72 kB  Pullay stress =        0.00 kB

S340 at 1 GPa, as DFT relaxed it:
P-1; a 5.902, b 6.953, c 7.804, α 102.0, β 98.3, γ 105.5
Cr 2i 0.701 0.405 0.902
Sn 1f 0.500 0.000 0.500
Cl 2i 0.207 0.642 0.386
Cl 2i 0.794 0.858 0.603
Cl 2i 0.415 0.072 0.809
Cl 2i 0.997 0.727 0.991
Cl 2i 0.407 0.554 0.820
Cr has 6 Cl at 2.33–2.36 Å; Sn has 6 Cl at 2.34–2.51 Å.

VASP's OSZICAR for S340 at 1 GPa, and the stress from its OUTCAR, to which the script adds a correction for the finite basis (the Pulay stress):
       N       E                     dE             d eps       ncg     rms          rms(c)
DAV:   1     0.131503677160E+04    0.13150E+04   -0.55544E+04 15218   0.548E+03
DAV:   2     0.563000235639E+02   -0.12587E+04   -0.11852E+04 15214   0.151E+03
DAV:   3    -0.153536745866E+03   -0.20984E+03   -0.20094E+03 15288   0.345E+02
DAV:   4    -0.173683162693E+03   -0.20146E+02   -0.19471E+02 14756   0.106E+02
DAV:   5    -0.175513413336E+03   -0.18303E+01   -0.17799E+01 14520   0.292E+01
DAV:   6    -0.175730515824E+03   -0.21710E+00   -0.21203E+00 13736   0.848E+00    0.351E+01
DAV:   7    -0.131350346641E+03    0.44380E+02   -0.51243E+01 13756   0.101E+02    0.173E+01
DAV:   8    -0.132622976264E+03   -0.12726E+01   -0.46150E+00 14704   0.282E+01    0.145E+01
DAV:   9    -0.132809796609E+03   -0.18682E+00   -0.14289E+00 14384   0.246E+01    0.778E+00
DAV:  10    -0.132870633877E+03   -0.60837E-01   -0.73711E-01 14560   0.110E+01    0.389E+00
DAV:  11    -0.132942830628E+03   -0.72197E-01   -0.10456E-01 14784   0.402E+00    0.218E+00
DAV:  12    -0.132941748103E+03    0.10825E-02   -0.27906E-02 14680   0.477E+00    0.869E-01
DAV:  13    -0.132938297879E+03    0.34502E-02   -0.14604E-02 14528   0.201E+00    0.492E-01
DAV:  14    -0.132938186168E+03    0.11171E-03   -0.37656E-03 14624   0.104E+00    0.229E-01
DAV:  15    -0.132938102196E+03    0.83971E-04   -0.66773E-04 14376   0.417E-01    0.149E-01
DAV:  16    -0.132938114109E+03   -0.11913E-04   -0.19923E-04 13216   0.112E-01    0.425E-02
DAV:  17    -0.132938115090E+03   -0.98111E-06   -0.19469E-05  9624   0.474E-02
   1 F= -.13293812E+03 E0= -.13293812E+03  d E =-.469083E-31  mag=     5.9997
  in kB       7.77248     7.77674     7.81000    -0.00860     0.02645     0.00031
  external pressure =        7.79 kB  Pullay stress =        0.00 kB

S1 at 1 GPa, as DFT relaxed it:
P1; a 5.838, b 10.147, c 11.394, α 89.9, β 80.3, γ 90.0
Cr 0.112 0.603 0.500
Cr 0.612 0.435 0.500
Cr 0.112 0.936 0.500
Cr 0.612 0.102 0.500
Sn 0.613 0.270 0.000
Sn 0.112 0.772 0.001
Cl 0.415 0.399 0.885
Cl 0.841 0.899 0.119
Cl 0.884 0.143 0.882
Cl 0.341 0.142 0.119
Cl 0.749 0.944 0.621
Cl 0.498 0.269 0.382
Cl 0.249 0.094 0.621
Cl 0.979 0.444 0.381
Cl 0.727 0.269 0.619
Cl 0.976 0.095 0.380
Cl 0.227 0.769 0.619
Cl 0.479 0.595 0.381
Cl 0.997 0.770 0.382
Cl 0.746 0.594 0.620
Cl 0.476 0.944 0.380
Cl 0.246 0.444 0.620
Cl 0.914 0.644 0.885
Cl 0.309 0.643 0.116
Cl 0.383 0.899 0.882
Cl 0.810 0.398 0.116
Cr has 6 Cl at 2.33–2.34 Å; Sn has 4 Cl at 2.30 Å.

VASP's OSZICAR for S1 at 1 GPa, and the stress from its OUTCAR, to which the script adds a correction for the finite basis (the Pulay stress):
       N       E                     dE             d eps       ncg     rms          rms(c)
DAV:   1     0.405836732874E+04    0.40584E+04   -0.89630E+04 13752   0.548E+03
DAV:   2     0.104044576670E+04   -0.30179E+04   -0.27686E+04 15928   0.174E+03
DAV:   3    -0.274601289656E+02   -0.10679E+04   -0.99947E+03 16120   0.705E+02
DAV:   4    -0.289717318441E+03   -0.26226E+03   -0.25204E+03 16040   0.460E+02
DAV:   5    -0.338020539456E+03   -0.48303E+02   -0.46759E+02 16128   0.238E+02
DAV:   6    -0.347067333033E+03   -0.90468E+01   -0.88008E+01 16128   0.112E+02    0.492E+01
DAV:   7    -0.261881025241E+03    0.85186E+02   -0.13906E+02 15608   0.119E+02    0.241E+01
DAV:   8    -0.265054888536E+03   -0.31739E+01   -0.15907E+01 16128   0.428E+01    0.205E+01
DAV:   9    -0.265629234321E+03   -0.57435E+00   -0.34674E+00 16024   0.279E+01    0.117E+01
DAV:  10    -0.265670415057E+03   -0.41181E-01   -0.19207E+00 15784   0.148E+01    0.521E+00
DAV:  11    -0.265852023298E+03   -0.18161E+00   -0.42807E-01 15832   0.846E+00    0.254E+00
DAV:  12    -0.265830604725E+03    0.21419E-01   -0.10520E-01 15816   0.739E+00    0.140E+00
DAV:  13    -0.265816161911E+03    0.14443E-01   -0.73042E-02 15536   0.361E+00    0.649E-01
DAV:  14    -0.265813730531E+03    0.24314E-02   -0.17587E-02 15712   0.124E+00    0.385E-01
DAV:  15    -0.265812137276E+03    0.15933E-02   -0.49956E-03 15648   0.108E+00    0.317E-01
DAV:  16    -0.265809775113E+03    0.23622E-02   -0.15170E-03 15672   0.648E-01    0.165E-01
DAV:  17    -0.265808109028E+03    0.16661E-02   -0.20948E-03 14736   0.524E-01    0.207E-01
DAV:  18    -0.265807890431E+03    0.21860E-03   -0.28912E-03 14536   0.339E-01    0.101E-01
DAV:  19    -0.265807899939E+03   -0.95077E-05   -0.73337E-04 13824   0.194E-01    0.600E-02
DAV:  20    -0.265807925425E+03   -0.25486E-04   -0.17445E-04 12664   0.151E-01    0.214E-02
DAV:  21    -0.265807928607E+03   -0.31816E-05   -0.30166E-05  8584   0.113E-01
   1 F= -.26580793E+03 E0= -.26580793E+03  d E =-.197706E-49  mag=    12.0003
  in kB       7.02672     7.45058     7.16044     0.00059     0.01859    -0.15390
  external pressure =        7.21 kB  Pullay stress =        0.00 kB

SnCl4 at 1 GPa, as DFT relaxed it:
C2/c; a 11.570, b 5.134, c 10.188, α 90.0, β 116.4, γ 90.0
Sn 4e 0.000 0.746 0.250
Cl 8f 0.870 0.002 0.314
Cl 8f 0.870 0.510 0.555
Sn has 4 Cl at 2.30 Å.

VASP's OSZICAR for SnCl4 at 1 GPa, and the stress from its OUTCAR, to which the script adds a correction for the finite basis (the Pulay stress):
       N       E                     dE             d eps       ncg     rms          rms(c)
DAV:   1    -0.106133699129E+03   -0.10613E+03   -0.22080E+00  6036   0.171E+01    0.326E+00
DAV:   2    -0.106136369685E+03   -0.26706E-02   -0.10734E-01  5716   0.345E+00    0.204E+00
DAV:   3    -0.106142375704E+03   -0.60060E-02   -0.32953E-02  6476   0.250E+00    0.254E-01
DAV:   4    -0.106142074826E+03    0.30088E-03   -0.25081E-03  6252   0.438E-01    0.163E-01
DAV:   5    -0.106142012837E+03    0.61988E-04   -0.30092E-04  5652   0.169E-01    0.118E-01
DAV:   6    -0.106141961189E+03    0.51648E-04   -0.26369E-05  4716   0.160E-01    0.494E-02
DAV:   7    -0.106141902961E+03    0.58229E-04   -0.18756E-05  4196   0.497E-02    0.569E-03
DAV:   8    -0.106141905226E+03   -0.22655E-05   -0.68030E-07  2572   0.363E-02
   1 F= -.10614191E+03 E0= -.10614191E+03  d E =-.121019E-15
  in kB       9.85277     9.89289     9.85432     0.00000     0.00000     0.04634
  external pressure =        9.87 kB  Pullay stress =        0.00 kB

CrCl3 at 1 GPa, as DFT relaxed it:
R-3; a 5.915, b 5.915, c 16.803, α 90.0, β 90.0, γ 120.0
Cr 6c 0.333 0.667 0.000
Cl 18f 0.650 0.649 0.079
Cr has 6 Cl at 2.34 Å.

VASP's OSZICAR for CrCl3 at 1 GPa, and the stress from its OUTCAR, to which the script adds a correction for the finite basis (the Pulay stress):
       N       E                     dE             d eps       ncg     rms          rms(c)
DAV:   1     0.824057394928E+03    0.82406E+03   -0.37576E+04 12408   0.172E+03
DAV:   2    -0.979481220281E+01   -0.83385E+03   -0.78426E+03 14720   0.768E+02
DAV:   3    -0.106052642862E+03   -0.96258E+02   -0.93812E+02 15304   0.247E+02
DAV:   4    -0.109587488331E+03   -0.35348E+01   -0.34943E+01 14696   0.478E+01
DAV:   5    -0.109726867171E+03   -0.13938E+00   -0.13835E+00 14608   0.142E+01
DAV:   6    -0.109737342427E+03   -0.10475E-01   -0.10439E-01 14960   0.261E+00    0.244E+01
DAV:   7    -0.799072667366E+02    0.29830E+02   -0.28195E+01 14248   0.983E+01    0.126E+01
DAV:   8    -0.798093988933E+02    0.97868E-01   -0.68846E+00 15880   0.486E+01    0.105E+01
DAV:   9    -0.799613092024E+02   -0.15191E+00   -0.45172E-01 14120   0.186E+01    0.774E+00
DAV:  10    -0.799539383615E+02    0.73708E-02   -0.74822E-01 14704   0.118E+01    0.228E+00
DAV:  11    -0.800372429504E+02   -0.83305E-01   -0.98457E-02 14128   0.558E+00    0.143E+00
DAV:  12    -0.800357539875E+02    0.14890E-02   -0.19628E-02 14608   0.432E+00    0.639E-01
DAV:  13    -0.800356196284E+02    0.13436E-03   -0.43256E-03 15152   0.747E-01    0.246E-01
DAV:  14    -0.800349258774E+02    0.69375E-03   -0.19575E-03 15344   0.650E-01    0.173E-01
DAV:  15    -0.800349122088E+02    0.13669E-04   -0.34375E-04 13480   0.260E-01    0.692E-02
DAV:  16    -0.800348976605E+02    0.14548E-04   -0.63724E-05 13872   0.973E-02    0.309E-02
DAV:  17    -0.800349020096E+02   -0.43491E-05   -0.12704E-05  9568   0.490E-02    0.186E-02
DAV:  18    -0.800349065514E+02   -0.45418E-05   -0.23653E-06  6520   0.365E-02    0.110E-02
DAV:  19    -0.800349067665E+02   -0.21508E-06   -0.27736E-06  5960   0.274E-02
   1 F= -.80034907E+02 E0= -.80034907E+02  d E =-.665806E-16  mag=     6.0000
  in kB       5.30443     5.30443     5.33011     0.00001    -0.00000    -0.00000
  external pressure =        5.31 kB  Pullay stress =        0.00 kB
